# The insertion of one atom for F1: TiMn2Se4O2

Its self-consistent runs, the preliminary ones and those for corrections included. Energies and band edges depend on the cutoff and k-points, and different programs and functionals share no zero
| Program | Functional | Cutoff (eV) | Cell | Å³/atom | k-points | Energy (eV) | Pressure (GPa) | Largest force (eV/Å) |
| --- | --- | --- | --- | --- | --- | --- | --- | --- |
| VASP | r2scan+rvv10 (spin) | 600 | Mn4Ti2O4Se8Li1 | 18.329 | 10 | −260.63106 | 1.664 | 1.6260 |
| VASP | r2scan+rvv10 (spin) | 600 | Mn4Ti2O4Se8Li1 | 18.329 | 10 | −260.63106 | 1.662 | 1.6271 |
| VASP | r2scan+rvv10 (spin) | 600 | Mn4Ti2O4Se8Li1 | 18.713 | 10 | −260.93853 | 0.002 | 0.0339 |
| VASP | r2scan+rvv10 (spin) | 600 | Mn4Ti2O4Se8Li1 | 18.360 | 10 | −260.47940 | 1.732 | 1.7428 |
| VASP | r2scan+rvv10 (spin) | 600 | Mn4Ti2O4Se8Li1 | 18.360 | 10 | −260.47940 | 1.732 | 1.7423 |
| VASP | r2scan+rvv10 (spin) | 600 | Mn4Ti2O4Se8Li1 | 18.705 | 10 | −260.79533 | −0.011 | 0.0314 |
| VASP | r2scan+rvv10 (spin) | 600 | Mn4Ti2O4Se8Li1 | 18.706 | 10 | −260.93922 | −0.022 | 0.0201 |
| VASP | r2scan+rvv10 (spin) | 600 | Mn4Ti2O4Se8Li1 | 18.699 | 10 | −260.93919 | 0.036 | 0.0365 |
| VASP | r2scan+rvv10 (spin) | 600 | Mn4Ti2O4Se8Li1 | 18.689 | 10 | −260.93907 | 0.026 | 0.0113 |
| VASP | r2scan+rvv10 (spin) | 600 | Mn4Ti2O4Se8Li1 | 18.689 | 19 | −260.95237 | 0.118 | 0.0155 |
| VASP | r2scan+rvv10 (spin) | 600 | Mn4Ti2O4Se8 | 19.052 | 8 | −255.39870 | −0.032 | 0.0122 |
| VASP | r2scan+rvv10 (spin) | 600 | Mn4Ti2O4Se8 | 19.052 | 14 | −255.40831 | 0.037 | 0.0155 |
| VASP | r2scan+rvv10 (spin) | 600 | Mn4Ti2O4Se8 | 19.052 | 10 | −255.39850 | 0.013 | 0.0106 |
| VASP | r2scan+rvv10 (spin) | 600 | Mn4Ti2O4Se8 | 19.052 | 19 | −255.40845 | 0.070 | 0.0113 |
| VASP | r2scan+rvv10 (spin) | 600 | Mn4Ti2O4Se8Li1 | 18.689 | 19 | −260.95236 | 0.125 | 0.0157 |
